# Phonons of F3-1 in DFT: MgHg2B12O21

Calculated with VASP (r²SCAN+rVV10) and phonopy.

## The displacements

| Run | Atom | Displacement (Å) | Energy above the undisplaced cell (meV) | Restoring force over displacement (eV/Å²) | Electronic steps |
| --- | --- | --- | --- | --- | --- |
| 1 | B 1 | 0.0200 −0.0000 −0.0000 | 4.55 | 23.075 | 9 |
| 2 | B 1 | 0.0070 0.0187 −0.0000 | 9.80 | 48.589 | 9 |
| 3 | B 1 | 0.0036 0.0092 0.0174 | 9.50 | 47.731 | 9 |
| 4 | B 2 | 0.0200 −0.0000 −0.0000 | 4.74 | 23.738 | 9 |
| 5 | B 2 | 0.0070 0.0187 −0.0000 | 10.32 | 52.033 | 9 |
| 6 | B 2 | 0.0036 0.0092 0.0174 | 8.87 | 44.279 | 9 |
| 7 | B 3 | 0.0200 −0.0000 −0.0000 | 6.59 | 32.251 | 9 |
| 8 | B 3 | 0.0070 0.0187 −0.0000 | 5.22 | 26.067 | 9 |
| 9 | B 3 | 0.0036 0.0092 0.0174 | 4.78 | 24.041 | 9 |
| 10 | B 4 | 0.0200 −0.0000 −0.0000 | 6.34 | 32.216 | 9 |
| 11 | B 4 | 0.0070 0.0187 −0.0000 | 5.32 | 26.515 | 9 |
| 12 | B 4 | 0.0036 0.0092 0.0174 | 4.47 | 21.898 | 9 |
| 13 | B 5 | 0.0200 −0.0000 −0.0000 | 3.56 | 17.686 | 9 |
| 14 | B 5 | 0.0070 0.0187 −0.0000 | 10.10 | 49.393 | 9 |
| 15 | B 5 | 0.0036 0.0092 0.0174 | 11.04 | 55.485 | 9 |
| 16 | B 6 | 0.0200 −0.0000 −0.0000 | 3.93 | 19.756 | 9 |
| 17 | B 6 | 0.0070 0.0187 −0.0000 | 10.75 | 54.383 | 9 |
| 18 | B 6 | 0.0036 0.0092 0.0174 | 9.95 | 50.265 | 9 |
| 19 | B 7 | 0.0200 −0.0000 −0.0000 | 7.84 | 39.448 | 9 |
| 20 | B 7 | 0.0070 0.0187 −0.0000 | 5.64 | 27.688 | 9 |
| 21 | B 7 | 0.0036 0.0092 0.0174 | 5.51 | 27.388 | 9 |
| 22 | B 8 | 0.0200 −0.0000 −0.0000 | 7.41 | 37.913 | 9 |
| 23 | B 8 | 0.0070 0.0187 −0.0000 | 4.77 | 24.136 | 9 |
| 24 | B 8 | 0.0036 0.0092 0.0174 | 4.97 | 26.042 | 9 |
| 25 | B 9 | 0.0200 −0.0000 −0.0000 | 4.51 | 22.592 | 9 |
| 26 | B 9 | 0.0070 0.0187 −0.0000 | 10.19 | 50.302 | 9 |
| 27 | B 9 | 0.0036 0.0092 0.0174 | 9.98 | 49.860 | 9 |
| 28 | B 10 | 0.0200 −0.0000 −0.0000 | 3.21 | 16.124 | 9 |
| 29 | B 10 | 0.0070 0.0187 −0.0000 | 9.53 | 49.476 | 9 |
| 30 | B 10 | 0.0036 0.0092 0.0174 | 10.42 | 53.010 | 9 |
| 31 | B 11 | 0.0200 −0.0000 −0.0000 | 7.53 | 36.594 | 9 |
| 32 | B 11 | 0.0070 0.0187 −0.0000 | 4.32 | 22.039 | 9 |
| 33 | B 11 | 0.0036 0.0092 0.0174 | 5.10 | 26.449 | 9 |
| 34 | B 12 | 0.0200 −0.0000 −0.0000 | 7.22 | 35.770 | 9 |
| 35 | B 12 | 0.0070 0.0187 −0.0000 | 5.75 | 29.189 | 9 |
| 36 | B 12 | 0.0036 0.0092 0.0174 | 5.74 | 28.600 | 9 |
| 37 | O 13 | 0.0200 −0.0000 −0.0000 | 3.54 | 17.403 | 9 |
| 38 | O 13 | 0.0070 0.0187 −0.0000 | 10.55 | 52.920 | 9 |
| 39 | O 13 | 0.0036 0.0092 0.0174 | 4.71 | 23.446 | 9 |
| 40 | O 14 | 0.0200 −0.0000 −0.0000 | 2.65 | 12.102 | 9 |
| 41 | O 14 | 0.0070 0.0187 −0.0000 | 5.91 | 29.139 | 9 |
| 42 | O 14 | 0.0036 0.0092 0.0174 | 9.23 | 46.281 | 9 |
| 43 | O 15 | 0.0200 −0.0000 −0.0000 | 1.64 | 7.848 | 9 |
| 44 | O 15 | 0.0070 0.0187 −0.0000 | 5.12 | 24.948 | 9 |
| 45 | O 15 | 0.0036 0.0092 0.0174 | 6.40 | 31.376 | 9 |
| 46 | O 16 | 0.0200 −0.0000 −0.0000 | 1.35 | 7.674 | 9 |
| 47 | O 16 | 0.0070 0.0187 −0.0000 | 4.89 | 24.228 | 9 |
| 48 | O 16 | 0.0036 0.0092 0.0174 | 6.17 | 29.540 | 9 |
| 49 | O 17 | 0.0200 −0.0000 −0.0000 | 2.44 | 11.985 | 9 |
| 50 | O 17 | 0.0070 0.0187 −0.0000 | 6.12 | 30.447 | 9 |
| 51 | O 17 | 0.0036 0.0092 0.0174 | 9.28 | 47.169 | 9 |
| 52 | O 18 | 0.0200 −0.0000 −0.0000 | 3.48 | 17.405 | 9 |
| 53 | O 18 | 0.0070 0.0187 −0.0000 | 10.57 | 52.847 | 9 |
| 54 | O 18 | 0.0036 0.0092 0.0174 | 4.83 | 24.008 | 9 |
| 55 | O 19 | 0.0200 −0.0000 −0.0000 | 10.60 | 53.164 | 9 |
| 56 | O 19 | 0.0070 0.0187 −0.0000 | 2.75 | 15.139 | 9 |
| 57 | O 19 | 0.0036 0.0092 0.0174 | 2.37 | 12.994 | 9 |
| 58 | O 20 | 0.0200 −0.0000 −0.0000 | 3.75 | 18.657 | 9 |
| 59 | O 20 | 0.0070 0.0187 −0.0000 | 7.88 | 39.600 | 9 |
| 60 | O 20 | 0.0036 0.0092 0.0174 | 3.75 | 18.679 | 9 |
| 61 | O 21 | 0.0200 −0.0000 −0.0000 | 2.74 | 15.111 | 9 |
| 62 | O 21 | 0.0070 0.0187 −0.0000 | 6.24 | 31.674 | 9 |
| 63 | O 21 | 0.0036 0.0092 0.0174 | 9.88 | 48.710 | 9 |
| 64 | O 22 | 0.0200 −0.0000 −0.0000 | 1.81 | 9.934 | 9 |
| 65 | O 22 | 0.0070 0.0187 −0.0000 | 3.95 | 19.873 | 9 |
| 66 | O 22 | 0.0036 0.0092 0.0174 | 5.93 | 30.094 | 9 |
| 67 | O 23 | 0.0200 −0.0000 −0.0000 | 1.78 | 8.390 | 9 |
| 68 | O 23 | 0.0070 0.0187 −0.0000 | 3.73 | 19.144 | 9 |
| 69 | O 23 | 0.0036 0.0092 0.0174 | 5.97 | 30.941 | 9 |
| 70 | O 24 | 0.0200 −0.0000 −0.0000 | 3.59 | 17.312 | 9 |
| 71 | O 24 | 0.0070 0.0187 −0.0000 | 6.72 | 33.159 | 9 |
| 72 | O 24 | 0.0036 0.0092 0.0174 | 8.75 | 43.771 | 9 |
| 73 | O 25 | 0.0200 −0.0000 −0.0000 | 3.92 | 19.123 | 9 |
| 74 | O 25 | 0.0070 0.0187 −0.0000 | 9.17 | 44.851 | 9 |
| 75 | O 25 | 0.0036 0.0092 0.0174 | 4.17 | 19.950 | 9 |
| 76 | O 26 | 0.0200 −0.0000 −0.0000 | 12.82 | 63.038 | 9 |
| 77 | O 26 | 0.0070 0.0187 −0.0000 | 1.73 | 6.955 | 9 |
| 78 | O 26 | 0.0036 0.0092 0.0174 | 2.52 | 9.049 | 9 |
| 79 | O 27 | 0.0200 −0.0000 −0.0000 | 3.42 | 17.352 | 9 |
| 80 | O 27 | 0.0070 0.0187 −0.0000 | 10.05 | 51.174 | 9 |
| 81 | O 27 | 0.0036 0.0092 0.0174 | 4.31 | 22.565 | 9 |
| 82 | O 28 | 0.0200 −0.0000 −0.0000 | 3.88 | 20.320 | 9 |
| 83 | O 28 | 0.0070 0.0187 −0.0000 | 5.80 | 29.653 | 9 |
| 84 | O 28 | 0.0036 0.0092 0.0174 | 7.72 | 39.320 | 9 |
| 85 | O 29 | 0.0200 −0.0000 −0.0000 | 1.53 | 7.619 | 9 |
| 86 | O 29 | 0.0070 0.0187 −0.0000 | 3.82 | 19.087 | 9 |
| 87 | O 29 | 0.0036 0.0092 0.0174 | 6.71 | 32.963 | 9 |
| 88 | O 30 | 0.0200 −0.0000 −0.0000 | 2.12 | 10.141 | 9 |
| 89 | O 30 | 0.0070 0.0187 −0.0000 | 4.16 | 20.932 | 9 |
| 90 | O 30 | 0.0036 0.0092 0.0174 | 5.46 | 27.646 | 9 |
| 91 | O 31 | 0.0200 −0.0000 −0.0000 | 1.74 | 8.120 | 9 |
| 92 | O 31 | 0.0070 0.0187 −0.0000 | 6.78 | 32.067 | 9 |
| 93 | O 31 | 0.0036 0.0092 0.0174 | 11.20 | 55.824 | 9 |
| 94 | O 32 | 0.0200 −0.0000 −0.0000 | 3.74 | 18.942 | 9 |
| 95 | O 32 | 0.0070 0.0187 −0.0000 | 7.17 | 36.185 | 9 |
| 96 | O 32 | 0.0036 0.0092 0.0174 | 3.59 | 18.302 | 9 |
| 97 | O 33 | 0.0200 −0.0000 −0.0000 | 10.85 | 54.805 | 9 |
| 98 | O 33 | 0.0070 0.0187 −0.0000 | 2.80 | 13.431 | 9 |
| 99 | O 33 | 0.0036 0.0092 0.0174 | 2.92 | 13.386 | 9 |
| 100 | Mg 34 | 0.0200 −0.0000 −0.0000 | 1.73 | 8.743 | 9 |
| 101 | Mg 34 | 0.0070 0.0187 −0.0000 | 1.54 | 7.874 | 9 |
| 102 | Mg 34 | 0.0036 0.0092 0.0174 | 1.79 | 9.055 | 9 |
| 103 | Hg 35 | 0.0200 −0.0000 −0.0000 | 2.41 | 12.208 | 9 |
| 104 | Hg 35 | 0.0070 0.0187 −0.0000 | 1.64 | 8.731 | 9 |
| 105 | Hg 35 | 0.0036 0.0092 0.0174 | 1.63 | 8.267 | 9 |
| 106 | Hg 36 | 0.0200 −0.0000 −0.0000 | 1.97 | 10.420 | 9 |
| 107 | Hg 36 | 0.0070 0.0187 −0.0000 | 1.55 | 8.219 | 9 |
| 108 | Hg 36 | 0.0036 0.0092 0.0174 | 1.66 | 8.516 | 9 |
| 109 | B 1 | −0.0200 0.0000 0.0000 | 4.74 | 23.365 | 9 |
| 110 | B 1 | −0.0070 −0.0187 0.0000 | 10.00 | 50.432 | 9 |
| 111 | B 1 | −0.0036 −0.0092 −0.0174 | 9.22 | 45.886 | 9 |
| 112 | B 2 | −0.0200 0.0000 0.0000 | 4.70 | 23.464 | 9 |
| 113 | B 2 | −0.0070 −0.0187 0.0000 | 10.09 | 50.089 | 9 |
| 114 | B 2 | −0.0036 −0.0092 −0.0174 | 9.19 | 46.120 | 9 |
| 115 | B 3 | −0.0200 0.0000 0.0000 | 6.21 | 31.746 | 9 |
| 116 | B 3 | −0.0070 −0.0187 0.0000 | 5.14 | 25.739 | 9 |
| 117 | B 3 | −0.0036 −0.0092 −0.0174 | 4.50 | 22.407 | 9 |
| 118 | B 4 | −0.0200 0.0000 0.0000 | 6.62 | 32.574 | 9 |
| 119 | B 4 | −0.0070 −0.0187 0.0000 | 5.37 | 26.937 | 9 |
| 120 | B 4 | −0.0036 −0.0092 −0.0174 | 4.60 | 23.479 | 9 |
| 121 | B 5 | −0.0200 0.0000 0.0000 | 3.52 | 17.729 | 9 |
| 122 | B 5 | −0.0070 −0.0187 0.0000 | 9.90 | 50.638 | 9 |
| 123 | B 5 | −0.0036 −0.0092 −0.0174 | 10.74 | 53.439 | 9 |
| 124 | B 6 | −0.0200 0.0000 0.0000 | 4.00 | 19.893 | 9 |
| 125 | B 6 | −0.0070 −0.0187 0.0000 | 10.64 | 52.637 | 9 |
| 126 | B 6 | −0.0036 −0.0092 −0.0174 | 10.45 | 51.766 | 9 |
| 127 | B 7 | −0.0200 0.0000 0.0000 | 7.27 | 36.133 | 9 |
| 128 | B 7 | −0.0070 −0.0187 0.0000 | 5.80 | 29.524 | 9 |
| 129 | B 7 | −0.0036 −0.0092 −0.0174 | 5.48 | 27.589 | 9 |
| 130 | B 8 | −0.0200 0.0000 0.0000 | 8.37 | 41.034 | 9 |
| 131 | B 8 | −0.0070 −0.0187 0.0000 | 4.63 | 22.876 | 9 |
| 132 | B 8 | −0.0036 −0.0092 −0.0174 | 5.51 | 26.371 | 9 |
| 133 | B 9 | −0.0200 0.0000 0.0000 | 4.46 | 22.299 | 9 |
| 134 | B 9 | −0.0070 −0.0187 0.0000 | 10.34 | 52.375 | 9 |
| 135 | B 9 | −0.0036 −0.0092 −0.0174 | 9.72 | 48.716 | 9 |
| 136 | B 10 | −0.0200 0.0000 0.0000 | 3.22 | 16.020 | 9 |
| 137 | B 10 | −0.0070 −0.0187 0.0000 | 10.04 | 48.417 | 9 |
| 138 | B 10 | −0.0036 −0.0092 −0.0174 | 11.20 | 55.171 | 9 |
| 139 | B 11 | −0.0200 0.0000 0.0000 | 6.74 | 34.779 | 9 |
| 140 | B 11 | −0.0070 −0.0187 0.0000 | 4.58 | 22.472 | 9 |
| 141 | B 11 | −0.0036 −0.0092 −0.0174 | 5.13 | 24.750 | 9 |
| 142 | B 12 | −0.0200 0.0000 0.0000 | 7.72 | 38.965 | 9 |
| 143 | B 12 | −0.0070 −0.0187 0.0000 | 5.55 | 27.342 | 9 |
| 144 | B 12 | −0.0036 −0.0092 −0.0174 | 5.64 | 28.356 | 9 |
| 145 | O 13 | −0.0200 0.0000 0.0000 | 3.44 | 17.532 | 9 |
| 146 | O 13 | −0.0070 −0.0187 0.0000 | 10.35 | 51.641 | 9 |
| 147 | O 13 | −0.0036 −0.0092 −0.0174 | 4.91 | 24.625 | 9 |
| 148 | O 14 | −0.0200 0.0000 0.0000 | 2.09 | 11.581 | 9 |
| 149 | O 14 | −0.0070 −0.0187 0.0000 | 6.08 | 30.809 | 9 |
| 150 | O 14 | −0.0036 −0.0092 −0.0174 | 9.58 | 47.803 | 9 |
| 151 | O 15 | −0.0200 0.0000 0.0000 | 1.52 | 7.961 | 9 |
| 152 | O 15 | −0.0070 −0.0187 0.0000 | 4.63 | 23.783 | 9 |
| 153 | O 15 | −0.0036 −0.0092 −0.0174 | 5.83 | 29.777 | 9 |
| 154 | O 16 | −0.0200 0.0000 0.0000 | 1.70 | 7.558 | 9 |
| 155 | O 16 | −0.0070 −0.0187 0.0000 | 5.01 | 25.298 | 9 |
| 156 | O 16 | −0.0036 −0.0092 −0.0174 | 5.96 | 31.140 | 9 |
| 157 | O 17 | −0.0200 0.0000 0.0000 | 2.47 | 12.596 | 9 |
| 158 | O 17 | −0.0070 −0.0187 0.0000 | 5.72 | 28.768 | 9 |
| 159 | O 17 | −0.0036 −0.0092 −0.0174 | 9.31 | 45.855 | 9 |
| 160 | O 18 | −0.0200 0.0000 0.0000 | 3.46 | 17.269 | 9 |
| 161 | O 18 | −0.0070 −0.0187 0.0000 | 10.84 | 54.275 | 9 |
| 162 | O 18 | −0.0036 −0.0092 −0.0174 | 4.54 | 22.882 | 9 |
| 163 | O 19 | −0.0200 0.0000 0.0000 | 11.06 | 55.237 | 9 |
| 164 | O 19 | −0.0070 −0.0187 0.0000 | 3.25 | 14.845 | 9 |
| 165 | O 19 | −0.0036 −0.0092 −0.0174 | 2.76 | 12.647 | 9 |
| 166 | O 20 | −0.0200 0.0000 0.0000 | 3.99 | 20.061 | 9 |
| 167 | O 20 | −0.0070 −0.0187 0.0000 | 7.52 | 37.419 | 9 |
| 168 | O 20 | −0.0036 −0.0092 −0.0174 | 3.76 | 18.914 | 9 |
| 169 | O 21 | −0.0200 0.0000 0.0000 | 3.23 | 14.759 | 9 |
| 170 | O 21 | −0.0070 −0.0187 0.0000 | 6.76 | 33.349 | 9 |
| 171 | O 21 | −0.0036 −0.0092 −0.0174 | 10.07 | 51.120 | 9 |
| 172 | O 22 | −0.0200 0.0000 0.0000 | 2.11 | 9.728 | 9 |
| 173 | O 22 | −0.0070 −0.0187 0.0000 | 3.87 | 19.281 | 9 |
| 174 | O 22 | −0.0036 −0.0092 −0.0174 | 5.81 | 28.639 | 9 |
| 175 | O 23 | −0.0200 0.0000 0.0000 | 1.60 | 8.484 | 9 |
| 176 | O 23 | −0.0070 −0.0187 0.0000 | 3.99 | 19.474 | 9 |
| 177 | O 23 | −0.0036 −0.0092 −0.0174 | 6.72 | 32.541 | 9 |
| 178 | O 24 | −0.0200 0.0000 0.0000 | 3.39 | 17.569 | 9 |
| 179 | O 24 | −0.0070 −0.0187 0.0000 | 6.19 | 31.432 | 9 |
| 180 | O 24 | −0.0036 −0.0092 −0.0174 | 8.30 | 41.533 | 9 |
| 181 | O 25 | −0.0200 0.0000 0.0000 | 3.49 | 17.975 | 9 |
| 182 | O 25 | −0.0070 −0.0187 0.0000 | 9.23 | 47.180 | 9 |
| 183 | O 25 | −0.0036 −0.0092 −0.0174 | 3.71 | 19.472 | 9 |
| 184 | O 26 | −0.0200 0.0000 0.0000 | 12.17 | 62.037 | 9 |
| 185 | O 26 | −0.0070 −0.0187 0.0000 | 1.10 | 7.222 | 9 |
| 186 | O 26 | −0.0036 −0.0092 −0.0174 | 1.18 | 9.443 | 9 |
| 187 | O 27 | −0.0200 0.0000 0.0000 | 3.62 | 17.854 | 9 |
| 188 | O 27 | −0.0070 −0.0187 0.0000 | 10.02 | 49.272 | 9 |
| 189 | O 27 | −0.0036 −0.0092 −0.0174 | 4.91 | 23.526 | 9 |
| 190 | O 28 | −0.0200 0.0000 0.0000 | 4.24 | 20.272 | 9 |
| 191 | O 28 | −0.0070 −0.0187 0.0000 | 6.35 | 31.118 | 9 |
| 192 | O 28 | −0.0036 −0.0092 −0.0174 | 8.37 | 41.156 | 9 |
| 193 | O 29 | −0.0200 0.0000 0.0000 | 1.53 | 7.634 | 9 |
| 194 | O 29 | −0.0070 −0.0187 0.0000 | 3.74 | 18.747 | 9 |
| 195 | O 29 | −0.0036 −0.0092 −0.0174 | 6.15 | 31.328 | 9 |
| 196 | O 30 | −0.0200 0.0000 0.0000 | 1.98 | 10.340 | 9 |
| 197 | O 30 | −0.0070 −0.0187 0.0000 | 4.35 | 21.654 | 9 |
| 198 | O 30 | −0.0036 −0.0092 −0.0174 | 5.86 | 28.966 | 9 |
| 199 | O 31 | −0.0200 0.0000 0.0000 | 1.58 | 8.481 | 9 |
| 200 | O 31 | −0.0070 −0.0187 0.0000 | 5.72 | 30.411 | 9 |
| 201 | O 31 | −0.0036 −0.0092 −0.0174 | 10.77 | 54.083 | 9 |
| 202 | O 32 | −0.0200 0.0000 0.0000 | 3.58 | 17.660 | 9 |
| 203 | O 32 | −0.0070 −0.0187 0.0000 | 7.67 | 38.023 | 9 |
| 204 | O 32 | −0.0036 −0.0092 −0.0174 | 3.68 | 18.027 | 9 |
| 205 | O 33 | −0.0200 0.0000 0.0000 | 10.67 | 52.919 | 9 |
| 206 | O 33 | −0.0070 −0.0187 0.0000 | 2.64 | 13.762 | 9 |
| 207 | O 33 | −0.0036 −0.0092 −0.0174 | 2.50 | 13.717 | 9 |
| 208 | Mg 34 | −0.0200 0.0000 0.0000 | 1.77 | 8.744 | 9 |
| 209 | Mg 34 | −0.0070 −0.0187 0.0000 | 1.61 | 7.893 | 9 |
| 210 | Mg 34 | −0.0036 −0.0092 −0.0174 | 1.83 | 9.066 | 9 |
| 211 | Hg 35 | −0.0200 0.0000 0.0000 | 2.45 | 12.113 | 9 |
| 212 | Hg 35 | −0.0070 −0.0187 0.0000 | 1.89 | 8.933 | 9 |
| 213 | Hg 35 | −0.0036 −0.0092 −0.0174 | 1.68 | 8.261 | 9 |
| 214 | Hg 36 | −0.0200 0.0000 0.0000 | 2.21 | 10.478 | 9 |
| 215 | Hg 36 | −0.0070 −0.0187 0.0000 | 1.72 | 8.116 | 9 |
| 216 | Hg 36 | −0.0036 −0.0092 −0.0174 | 1.75 | 8.519 | 9 |

## The run that the report quotes

```
DAV:   3    -0.394867688239E+03    0.29749E-02   -0.91406E-02  5720   0.151E+00    0.534E-01
DAV:   4    -0.394867183805E+03    0.50443E-03   -0.10396E-02  5872   0.757E-01    0.293E-01
DAV:   5    -0.394867393042E+03   -0.20924E-03   -0.12824E-03  5472   0.193E-01    0.487E-02
DAV:   6    -0.394867408849E+03   -0.15807E-04   -0.14019E-04  5824   0.797E-02    0.377E-02
DAV:   7    -0.394867422036E+03   -0.13187E-04   -0.24659E-05  5504   0.276E-02    0.237E-02
DAV:   8    -0.394867425841E+03   -0.38048E-05   -0.52561E-06  4768   0.212E-02    0.735E-03
DAV:   9    -0.394867426382E+03   -0.54132E-06   -0.22463E-06  3352   0.814E-03
   1 F= -.39486743E+03 E0= -.39486743E+03  d E =-.153932E-18
```

```
  FREE ENERGIE OF THE ION-ELECTRON SYSTEM (eV)
  ---------------------------------------------------
  free  energy   TOTEN  =      -394.86742638 eV

  energy  without entropy=     -394.86742638  energy(sigma->0) =     -394.86742638
 POSITION                                       TOTAL-FORCE (eV/Angst)
 -----------------------------------------------------------------------------------
      7.32874      5.30144      4.35866         0.016814     -0.004458     -0.031670
      2.57246      1.79634      0.02561         0.012434      0.003113     -0.028177
      3.68370      3.91609      4.35357        -0.000854     -0.006455     -0.004982
      6.19741      3.19449      0.02880         0.015342     -0.010367     -0.004954
      9.04619      8.72939      6.59055         0.017790      0.018464      0.026443
      3.63261      5.38496      2.20439        -0.006050     -0.039581      0.023032
      3.77603      4.10584      0.06604         0.003775     -0.001344     -0.001562
      7.51747      6.58324      2.13178         0.461802     -0.106874      0.077964
      6.14099      1.73993      2.18343        -0.009563     -0.035716      0.015546
      4.96179      8.96046      4.41491         0.010084      0.039110      0.022023
      5.01273      7.57337      2.16754         0.315083     -0.139741     -0.039972
      6.11926      2.99529      4.30422         0.012253     -0.001348     -0.001619
      6.72903      4.19261      4.87850        -0.009452     -0.005117      0.007564
      7.76411      6.28794      5.21606        -0.012481      0.008669      0.015977
      6.09592      1.95068      0.82925        -0.000557     -0.002337     -0.014834
      3.70286      5.17715      3.56892         0.011799      0.002623     -0.022499
      3.51695      4.31415      5.79444        -0.001810     -0.001706      0.019229
      4.53754      6.41650      6.12392        -0.005286     -0.003373      0.000658
      5.16224      4.08660      0.24447        -0.005643      0.018784      0.006836
      7.48994      3.90487      0.43191        -0.001027     -0.015046     -0.000042
      8.08108      6.18239      0.81699         0.121049     -0.056195     -0.100658
      7.71153      5.36120      3.03127         0.049164     -0.067435      0.058706
      4.79754      8.77029      5.75877        -0.002712      0.003670      0.001447
      3.10596      4.41206      1.39614         0.000184      0.002605      0.004098
      3.88809      6.64743      1.76039         0.154220      0.032491      0.003659
      6.21951      6.92186      1.93923        -1.273298      0.409306     -0.021832
      8.37025      7.66515      2.69085         0.119166      0.054464      0.045410
      6.80873      2.63600      3.00180         0.015385      0.016001      0.009180
      9.08412      8.93777      5.23916        -0.000766     -0.003046     -0.020732
      2.17205      1.73440      1.35528         0.031145     -0.071187      0.038530
      4.77634      7.91888      3.58124         0.035002     -0.070771     -0.069309
      2.40007      3.17510      3.96683         0.000610     -0.002907     -0.000404
      4.73938      3.05995      4.08213        -0.009437     -0.001219     -0.009466
      1.34588      3.54118      2.19762        -0.015184      0.020767      0.007400
      8.57051      3.72150      6.47597        -0.028000      0.007655     -0.007983
      2.70147      6.99582      4.42743        -0.020982      0.008500     -0.003007
 -----------------------------------------------------------------------------------
    total drift:                                0.000437     -0.000117     -0.000183
```

## Frequencies at the wave vectors that the supercell holds, in THz

Further known sources of error: the phonons' missing dipole–dipole term.
